# Excerpts of the magnetic runs: MnSnOF6 (part 1 of 4)

The nominal charges in MnSnOF6 are Mn +4, Sn +4, O -2 and F -1.

Starting structure, polymorph S1, as r²SCAN+rVV10 relaxed it
atoms  volume (Å³ an atom)
36     15.467

Our DFT code, linear response in r²SCAN+U, polymorph S1, in a first state, with U in = Mn 4.0 eV, cell repeated 2×1×1
Crystal: 72 atoms, lattice volume = 1113.611 Å³
Mn (atom 28 and its equivalents): n₀ = 5.1338, χ₀ = -0.0291 eV⁻¹, χ = -0.0271 eV⁻¹, U = 2.647 eV
Mn (atom 29 and its equivalents): n₀ = 5.1337, χ₀ = -0.0291 eV⁻¹, χ = -0.0270 eV⁻¹, U = 2.648 eV
Mn (atom 30 and its equivalents): n₀ = 5.1435, χ₀ = -0.0290 eV⁻¹, χ = -0.0270 eV⁻¹, U = 2.500 eV
Mn (atom 31 and its equivalents): n₀ = 5.1435, χ₀ = -0.0290 eV⁻¹, χ = -0.0270 eV⁻¹, U = 2.501 eV

Mean energy of the shell's filled levels (eV), polymorph S1, and the U at which r²SCAN+U meets HSE06: U in + (HSE06 − at U in) / (at U in + 1 − at U in)
element  measured from                      HSE06  at U in  at U in + 1  U (eV)
Mn       the mean of the filled F p levels  3.009  1.354    0.824        0.88

Our DFT code, linear response in r²SCAN+U, polymorph S1, in the lowest state of an earlier search, with U in = Mn 0.88 eV, cell repeated 2×1×1
Crystal: 72 atoms, lattice volume = 1113.611 Å³
Mn (atom 28 and its equivalents): n₀ = 5.1601, χ₀ = -0.0431 eV⁻¹, χ = -0.0375 eV⁻¹, U = 3.497 eV
Mn (atom 29 and its equivalents): n₀ = 5.1600, χ₀ = -0.0431 eV⁻¹, χ = -0.0374 eV⁻¹, U = 3.497 eV
Mn (atom 30 and its equivalents): n₀ = 5.1731, χ₀ = -0.0424 eV⁻¹, χ = -0.0372 eV⁻¹, U = 3.305 eV
Mn (atom 31 and its equivalents): n₀ = 5.1731, χ₀ = -0.0424 eV⁻¹, χ = -0.0372 eV⁻¹, U = 3.307 eV

Our DFT code, linear response in r²SCAN+U, polymorph S1, in the lowest state of an earlier search, with U in = Mn 3.4 eV, cell repeated 2×1×1
Crystal: 72 atoms, lattice volume = 1113.611 Å³
Mn (atom 28 and its equivalents): n₀ = 5.1386, χ₀ = -0.0312 eV⁻¹, χ = -0.0287 eV⁻¹, U = 2.795 eV
Mn (atom 29 and its equivalents): n₀ = 5.1385, χ₀ = -0.0312 eV⁻¹, χ = -0.0287 eV⁻¹, U = 2.795 eV
Mn (atom 30 and its equivalents): n₀ = 5.1488, χ₀ = -0.0310 eV⁻¹, χ = -0.0287 eV⁻¹, U = 2.638 eV
Mn (atom 31 and its equivalents): n₀ = 5.1488, χ₀ = -0.0310 eV⁻¹, χ = -0.0287 eV⁻¹, U = 2.639 eV

Our DFT code, linear response in r²SCAN+U, polymorph S1, in the lowest state of the search below, with U in = Mn 2.72 eV, cell repeated 2×1×1
Crystal: 72 atoms, lattice volume = 1113.611 Å³
Mn (atom 28 and its equivalents): n₀ = 5.1442, χ₀ = -0.0339 eV⁻¹, χ = -0.0308 eV⁻¹, U = 2.972 eV
Mn (atom 29 and its equivalents): n₀ = 5.1441, χ₀ = -0.0339 eV⁻¹, χ = -0.0308 eV⁻¹, U = 2.971 eV
Mn (atom 30 and its equivalents): n₀ = 5.1551, χ₀ = -0.0336 eV⁻¹, χ = -0.0307 eV⁻¹, U = 2.803 eV
Mn (atom 31 and its equivalents): n₀ = 5.1551, χ₀ = -0.0336 eV⁻¹, χ = -0.0307 eV⁻¹, U = 2.804 eV

U by element, polymorph S1. The U used comes from the state before the last search, as the mean over that element's sites, and the last column is how far it moves when recalculated in that search's lowest state
element  U used (eV)  from             change (eV)
Mn       2.72         linear response  0.17

Occupation-matrix control in r²SCAN+U, polymorph S1, Mn with 3 electrons: 12 of 12 starts converged, and the lowest 10 end within 1 meV an ion of each other
above lowest (eV an ion)  gap (eV)  moments (μB)
0.0000                    2.80      O |m| 0.57 to 0.57 Mn |m| 4.24 to 4.26

Our DFT code, U-ramping in r²SCAN+U, polymorph S1 (some columns)
ramp step   1: up U = 0.0000 eV  F+E_penalty+E_count = -61488.08982907 eV  (n_scf = 23, accepted)
ramp step   2: up U = 0.2500 eV  F+E_penalty+E_count = -61487.96596652 eV  (n_scf = 10, accepted)
ramp step   3: up U = 0.5000 eV  F+E_penalty+E_count = -61487.84451061 eV  (n_scf = 10, accepted)
ramp step   4: up U = 1.0000 eV  F+E_penalty+E_count = -61487.60849202 eV  (n_scf = 10, accepted)
ramp step   5: up U = 1.5000 eV  F+E_penalty+E_count = -61487.38116712 eV  (n_scf = 11, accepted)
ramp step   6: up U = 2.2500 eV  F+E_penalty+E_count = -61487.05531659 eV  (n_scf = 11, accepted)
ramp step   7: up U = 2.7200 eV  F+E_penalty+E_count = -61486.85975503 eV  (n_scf = 11, accepted)

The routes to the ground state at that U, polymorph S1. Each is named for its start, which the run is free to leave. The fillings tried have the nominal charge's count of electrons, or one within an electron of it. Where none of them beat the state that the search began with, an element's lowest filling is that state's
route                          E (eV)        gap (eV)  moments (μB)
lowest of all                  -61486.88272  2.991     O +0.57,+0.57,+0.57,+0.57 Mn +4.26,-4.26,-4.24,+4.24
each element's lowest filling  -61486.85975  2.799     O +0.57,+0.57,+0.57,+0.57 Mn +4.26,+4.26,+4.24,+4.24
Our code's search              -61486.88272  2.991     O +0.57,+0.57,+0.57,+0.57 Mn +4.26,-4.26,-4.24,+4.24
U-ramping                      -61486.85976  2.8       O +0.57,+0.57,+0.57,+0.57 Mn +4.26,+4.26,+4.24,+4.24

The state that goes on, after relaxation of the cell and atoms in r²SCAN+U+D4, polymorph S1
state      atoms  volume (Å³ an atom)  space group  E (eV)        gap (eV)  moments (μB)
filling 1  36     15.689               C2/m         -61488.64385  2.783     O +0.57,+0.57,+0.57,+0.56 Mn +4.29,+4.29,+4.27,+4.27

The primitive cell to which the supercells and wavevectors below refer, and its spins, polymorph S1
a =   5.9904   0.0003   0.0008  (Å; length 5.990)
b =   0.0012   8.1593   0.0017  (Å; length 8.159)
c =   2.9924   0.0101  11.5559  (Å; length 11.937)
element  fractional position   moment (μB)
O        0.5221 0.2349 0.9484  +0.57
O        0.5221 0.7259 0.9494  +0.57
Mn       0.6867 0.9801 0.6196  +4.29
Mn       0.3066 0.4804 0.3799  +4.29
Mn       0.0677 0.4795 0.8575  +4.27
Mn       0.9256 0.9809 0.1420  +4.27

Collinear spin orders in r²SCAN+U, polymorph S1, with each oxygen molecule as one spin at its centre: the lowest 14 of 31, each against parallel spins in its own supercell (rows of the matrix on the primitive cell)
supercell    spins         above parallel (meV a primitive cell)  gap (eV)
100/010/002  uuudduddduud  -20.384                                2.98
100/010/001  ududdu        -19.675                                3.01
100/010/001  udduud        -19.585                                3.01
100/010/001  uuduud        -18.961                                2.98
100/010/001  uuuddu        -18.756                                2.98
100/010/001  uuuudd        -17.132                                2.92
101/011/002  ududududdudu  -16.960                                3.01
101/011/002  uuududdddudu  -16.816                                3.00
100/010/001  uduudd        -16.232                                2.95
101/011/002  uuuudduudduu  -16.205                                2.98
100/010/001  uddduu        -16.034                                2.95
100/010/001  uududd        -15.483                                2.91
100/010/001  uuuddd        -15.474                                2.91
101/011/002  uduuuuuddddd  -14.654                                3.01

The order that is called the lowest from here on, polymorph S1
uuudduddduud in 100/010/002

Heisenberg fit, E = −Σ J s·s′ over pairs of unit spins within 7.0 Å, polymorph S1: 31 orders, rms energy 14.169 meV, rms miss of an order that is left out 0.168 meV
pair   distance (Å)  pairs a cell  J (meV)  error (meV)
Mn–Mn  5.23–5.23     1             -0.082   0.028
Mn–Mn  5.25–5.25     1             -0.139   0.026
Mn–Mn  5.52–5.52     2             -0.568   0.015
Mn–Mn  5.76–5.77     12            -0.711   0.004
Mn–Mn  5.99–5.99     4             -0.461   0.009
Mn–Mn  6.74–6.74     4             -0.040   0.009
Mn–O   3.97–3.99     7             -0.206   0.007
Mn–O   3.99–3.99     1             -0.105   0.027
Mn–O   4.82–4.84     2             0.042    0.018
Mn–O   4.85–4.86     2             0.050    0.017
Mn–O   7.00–7.00     2             0.011    0.015
O–O    4.08–4.08     2             -0.194   0.014
O–O    5.99–5.99     2             0.021    0.023




Classical Monte Carlo on the fitted couplings, without anisotropy, polymorph S1. The order parameter m is the root of the spins' share in their strongest wavevector, and the other columns are the largest cell's. χ is from the net moment's mean square with nothing subtracted, so in a cell with a net moment it grows with the cell
T (K)  m, 288 spins  m, 1152 spins  m, 3456 spins  C (k_B a spin)  χ (μB/T a spin)  net moment / saturation  wavevector
2.03   0.803         0.794          0.792          1.12            0.0907           0.004                    0 0 0.5
2.7    0.750         0.739          0.734          1.17            0.0984           0.005                    0 0 0.5
3.58   0.682         0.665          0.659          0.80            0.0966           0.006                    0 0 0.5
4.75   0.596         0.561          0.555          1.11            0.0888           0.007                    0 0 0.5
5.88   0.489         0.450          0.438          1.00            0.091            0.007                    0 0 0.5
7.8    0.325         0.210          0.145          0.71            0.0867           0.008                    0 0 0.333
10     0.268         0.155          0.096          0.34            0.0785           0.009                    0.083 0 0.667
12.8   0.258         0.142          0.086          0.22            0.0735           0.010                    0.083 0 0.5

Peaks in that Monte Carlo, polymorph S1
spins  peak of m's variance (K)  maximum of smoothed C (K)  its height (k_B a spin)
288    6.47                      6.77                       1.11
1152   6.61                      2                          1.12
3456   6.72                      6.77                       1.20
peak of m's variance for 8 sets of couplings drawn from the fit's errors, each cooled through half as many temperatures, 288 spins (K): 6.49, 6.51, 6.59, 6.61, 6.92, 6.63, 6.54, 6.53
their standard deviation (K): 0.14
m at the lowest temperature (0.569 K), from the smallest cell to the largest: 0.937, 0.934, 0.933
the largest cell's strongest wavevector at the 37 temperatures below the peak: 0 0 0.5 at 37
its highest m there: 0.933

The lowest order after its own relaxation in r²SCAN+U+D4, polymorph S1. A supercell has its own k-mesh, so this energy doesn't compare with the primitive cell's
state         atoms  volume (Å³ an atom)  space group  E (eV)         gap (eV)  moments (μB)
lowest order  72     15.689               C2/m         -122977.32738  2.983     O +0.57,+0.57,-0.57,-0.56,-0.57,-0.57,+0.57,+0.56 Mn +4.28,-4.28,-4.27,+4.27,-4.28,+4.28,+4.27,-4.27


Our DFT code, the lowest of the runs with spin–orbit coupling, polymorph S1. Fully relativistic potentials give this energy a zero of its own.
Magnetization: |M| = 0.0000 μB,  M = (+0.0000, +0.0000, -0.0000) μB
E sigma→0 (E₀):  -122880.795376 eV
--- Hubbard shell moments (per corrected site; Tr N in electrons; μ in μ_B) ---
  shell 0 (Mn): Tr N=5.1386  μ_S=(+4.7944, -0.0000, -0.0000)  μ_L=(+0.0001, +0.0000, +0.0000)  μ=(+4.7945, +0.0000, -0.0000)
  shell 1 (Mn): Tr N=5.1386  μ_S=(-4.7944, +0.0000, +0.0000)  μ_L=(-0.0001, -0.0000, -0.0000)  μ=(-4.7945, -0.0000, -0.0000)
  shell 2 (Mn): Tr N=5.1488  μ_S=(-4.7960, +0.0000, +0.0000)  μ_L=(-0.0003, -0.0000, -0.0000)  μ=(-4.7963, -0.0000, -0.0000)
  shell 3 (Mn): Tr N=5.1488  μ_S=(+4.7959, -0.0000, -0.0000)  μ_L=(+0.0003, +0.0000, +0.0000)  μ=(+4.7963, +0.0000, -0.0000)
  shell 4 (Mn): Tr N=5.1386  μ_S=(-4.7944, +0.0000, +0.0000)  μ_L=(-0.0001, -0.0000, -0.0000)  μ=(-4.7945, -0.0000, +0.0000)
  (the other shells' lines are left out)



Our DFT code, high-frequency dielectric response in HSE06, polymorph S1
The run left the spins that it started with, so it sets no share of exact exchange, and the final method is HSE06+D4.

On the structure relaxed in HSE06+D4, polymorph S1 (72 atoms, C2/m, 15.645 Å³ an atom). The gaps are between the points of a coarse k-mesh, and so are upper limits
method and order          E (eV)         gap (eV)  net moment (μB)  moments (μB)
HSE06+D4, lowest order    -122762.26411  4.3       -4.0             O -0.55,-0.55,+0.55,-0.55,+0.55,-0.55,-0.55,-0.55 Mn +4.28,-4.28,-4.27,+4.27,-4.28,+4.28,+4.27,-4.27
HSE06+D4, parallel spins  -122762.23377  4.04      40.0             O +0.55,-0.55,+0.55,-0.55,+0.55,-0.55,+0.55,-0.55 Mn +4.28,+4.28,+4.27,+4.27,+4.28,+4.28,+4.27,+4.27
runs in which some moments turned over or changed size, to under a third, and which so ended in another state than they started in: that relaxation; the first row; the second row
runs in which an O₂ molecule lost its spin, a fault of convergence that leaves the energy too high and can make the gap far too small: that relaxation

The lowest order's own cell after that relaxation, and its moments over 0.3 μB, polymorph S1. Some moments turned over or were lost in that relaxation, so this is no longer the lowest order
a =   6.0087   0.0001   0.0006  (Å; length 6.009)
b =   0.0009   8.1403   0.0009  (Å; length 8.140)
c =  -0.0060   0.0176  23.0296  (Å; length 23.030)
element  fractional position   moment (μB)
O        0.9966 0.7261 0.4743  +0.55
O        0.4965 0.2258 0.0258  -0.55
O        0.4965 0.7344 0.0258  -0.55
Mn       0.9965 0.9801 0.3096  +4.28
Mn       0.4966 0.4804 0.1903  -4.28
Mn       0.4965 0.4797 0.4285  -4.27
Mn       0.9965 0.9808 0.0713  +4.27
O        0.4964 0.2345 0.9744  -0.55
O        0.4966 0.7261 0.9743  -0.55
O        0.9965 0.7344 0.5258  +0.55
Mn       0.4965 0.9800 0.8096  -4.28
Mn       0.9966 0.4803 0.6903  +4.28
Mn       0.9965 0.4797 0.9285  +4.27
Mn       0.4965 0.9807 0.5713  -4.27

Our DFT code, HSE06+D4, polymorph S1: the lowest order once more, with slower mixing and whole bands filled, since none of the final hybrid runs ended in it. It is on the structure that r²SCAN+U+D4 relaxed, at 500 eV and on a 2×2×1 k-mesh
Crystal: 72 atoms, lattice volume = 1129.601 Å³
Magnetization: 0.0000 μB (308.0000 up, 308.0000 down)
Absolute magnetization: 48.0870 μB (∫|ρ↑−ρ↓|, with the PAW one-centre terms)
E sigma→0 (E₀):  -122762.212116 eV
gap on that mesh (eV): 4.309
element  moment in r²SCAN+U (μB)  in HSE06 (μB)
O        +0.57                    +0.56
O        +0.57                    +0.56
O        -0.56                    -0.56
O        -0.56                    -0.56
Mn       +4.28                    +4.29
Mn       -4.28                    -4.29
Mn       -4.27                    -4.27
Mn       +4.27                    +4.27
O        -0.57                    -0.56
O        -0.57                    -0.56
O        +0.56                    +0.56
O        +0.56                    +0.56
Mn       -4.28                    -4.29
Mn       +4.28                    +4.29
Mn       +4.27                    +4.27
Mn       -4.27                    -4.27

Starting structure, polymorph S4, as r²SCAN+rVV10 relaxed it
atoms  volume (Å³ an atom)
36     14.630

Our DFT code, linear response in r²SCAN+U, polymorph S4, in a first state, with U in = Mn 4.0 eV, cell repeated 1×1×1
Crystal: 36 atoms, lattice volume = 526.696 Å³
Mn (atom 28 and its equivalents): n₀ = 5.1337, χ₀ = -0.0285 eV⁻¹, χ = -0.0265 eV⁻¹, U = 2.566 eV

Mean energy of the shell's filled levels (eV), polymorph S4, and the U at which r²SCAN+U meets HSE06: U in + (HSE06 − at U in) / (at U in + 1 − at U in)
element  measured from                      HSE06  at U in  at U in + 1  U (eV)
Mn       the mean of the filled F p levels  2.894  1.27     0.742        0.92

Our DFT code, linear response in r²SCAN+U, polymorph S4, in the lowest state of an earlier search, with U in = Mn 0.92 eV, cell repeated 1×1×1
Crystal: 36 atoms, lattice volume = 526.696 Å³
Mn (atom 28 and its equivalents): n₀ = 5.1605, χ₀ = -0.0418 eV⁻¹, χ = -0.0366 eV⁻¹, U = 3.402 eV
Mn (atom 29 and its equivalents): n₀ = 5.1605, χ₀ = -0.0418 eV⁻¹, χ = -0.0366 eV⁻¹, U = 3.402 eV

Our DFT code, linear response in r²SCAN+U, polymorph S4, in the lowest state of an earlier search, with U in = Mn 3.4 eV, cell repeated 1×1×1
Crystal: 36 atoms, lattice volume = 526.696 Å³
Mn (atom 28 and its equivalents): n₀ = 5.1386, χ₀ = -0.0305 eV⁻¹, χ = -0.0282 eV⁻¹, U = 2.711 eV
Mn (atom 29 and its equivalents): n₀ = 5.1386, χ₀ = -0.0305 eV⁻¹, χ = -0.0282 eV⁻¹, U = 2.711 eV

Our DFT code, linear response in r²SCAN+U, polymorph S4, in the lowest state of the search below, with U in = Mn 2.71 eV, cell repeated 1×1×1
Crystal: 36 atoms, lattice volume = 526.696 Å³
Mn (atom 28 and its equivalents): n₀ = 5.1445, χ₀ = -0.0331 eV⁻¹, χ = -0.0302 eV⁻¹, U = 2.887 eV
Mn (atom 29 and its equivalents): n₀ = 5.1445, χ₀ = -0.0331 eV⁻¹, χ = -0.0302 eV⁻¹, U = 2.887 eV

U by element, polymorph S4. The U used comes from the state before the last search, as the mean over that element's sites, and the last column is how far it moves when recalculated in that search's lowest state
element  U used (eV)  from             change (eV)
Mn       2.71         linear response  0.18

Occupation-matrix control in r²SCAN+U, polymorph S4, Mn with 3 electrons: 12 of 12 starts converged, and the lowest 10 end within 1 meV an ion of each other
above lowest (eV an ion)  gap (eV)  moments (μB)
0.0000                    2.65      O |m| 0.56 to 0.56 Mn |m| 4.26 to 4.26

Our DFT code, U-ramping in r²SCAN+U, polymorph S4 (some columns)
ramp step   1: up U = 0.0000 eV  F+E_penalty+E_count = -61487.94353593 eV  (n_scf = 20, accepted)
ramp step   2: up U = 0.2500 eV  F+E_penalty+E_count = -61487.82218973 eV  (n_scf = 10, accepted)
ramp step   3: up U = 0.5000 eV  F+E_penalty+E_count = -61487.70323120 eV  (n_scf = 10, accepted)
ramp step   4: up U = 1.0000 eV  F+E_penalty+E_count = -61487.47214768 eV  (n_scf = 10, accepted)
ramp step   5: up U = 1.5000 eV  F+E_penalty+E_count = -61487.24967461 eV  (n_scf = 11, accepted)
ramp step   6: up U = 2.2500 eV  F+E_penalty+E_count = -61486.93093869 eV  (n_scf = 11, accepted)
ramp step   7: up U = 2.7100 eV  F+E_penalty+E_count = -61486.74373600 eV  (n_scf = 11, accepted)

The routes to the ground state at that U, polymorph S4. Each is named for its start, which the run is free to leave. The fillings tried have the nominal charge's count of electrons, or one within an electron of it. Where none of them beat the state that the search began with, an element's lowest filling is that state's
route                          E (eV)        gap (eV)  moments (μB)
lowest of all                  -61486.78339  2.673     O +0.56,+0.56,+0.56,+0.56 Mn -4.25,+4.26,-4.25,+4.26
each element's lowest filling  -61486.74373  2.648     O +0.56,+0.56,+0.56,+0.56 Mn +4.26,+4.26,+4.26,+4.26
Our code's search              -61486.78339  2.673     O +0.56,+0.56,+0.56,+0.56 Mn -4.25,+4.26,-4.25,+4.26
U-ramping                      -61486.74374  2.649     O +0.56,+0.56,+0.56,+0.56 Mn +4.26,+4.26,+4.26,+4.26

The state that goes on, after relaxation of the cell and atoms in r²SCAN+U+D4, polymorph S4
state      atoms  volume (Å³ an atom)  space group  E (eV)        gap (eV)  moments (μB)
filling 1  36     14.835               P222         -61488.61208  2.896     O +0.56,+0.56,+0.56,+0.56 Mn +4.28,+4.28,+4.28,+4.28

The primitive cell to which the supercells and wavevectors below refer, and its spins, polymorph S4
a =   8.0854   0.0002  -0.0003  (Å; length 8.085)
b =   0.0002   8.0926  -0.0007  (Å; length 8.093)
c =  -0.0003  -0.0007   8.1618  (Å; length 8.162)
element  fractional position   moment (μB)
O        0.5744 0.5004 0.4996  +0.56
O        0.5003 0.9261 0.4996  +0.56
Mn       0.7484 0.2518 0.7453  +4.28
Mn       0.2520 0.2519 0.2541  +4.28
Mn       0.2520 0.7489 0.7452  +4.28
Mn       0.7484 0.7489 0.2541  +4.28

Collinear spin orders in r²SCAN+U, polymorph S4, with each oxygen molecule as one spin at its centre: the lowest 14 of 24, each against parallel spins in its own supercell (rows of the matrix on the primitive cell)
supercell    spins         above parallel (meV a primitive cell)  gap (eV)
101/010/002  uudddddduuuu  -48.285                                3.04
100/010/002  uudddddduuuu  -44.577                                2.93
110/020/001  uuddddduuuuu  -40.600                                3.05
100/011/002  uuuudduddduu  -38.396                                3.06
110/020/001  uuuudduddduu  -38.014                                3.05
100/010/001  uuudud        -34.956                                2.92
100/010/001  uduudd        -34.874                                2.95
100/010/001  ududdu        -34.851                                2.94
100/010/001  uudddd        -34.290                                2.91
101/010/002  udddddduuuuu  -34.268                                3.07
100/010/001  uuuddu        -34.173                                2.90
110/020/001  uduuuuuddddd  -31.004                                3.06
101/010/002  ududduudduud  -30.614                                3.06
101/010/002  uuuudduudduu  -29.817                                3.00

The order that is called the lowest from here on, polymorph S4
uudddddduuuu in 101/010/002

Heisenberg fit, E = −Σ J s·s′ over pairs of unit spins within 7.0 Å, polymorph S4: 24 orders, rms energy 31.532 meV, rms miss of an order that is left out 2.057 meV
pair   distance (Å)  pairs a cell  J (meV)  error (meV)
Mn–Mn  5.67–5.68     6             -0.456   0.064
Mn–Mn  5.71–5.72     8             -0.487   0.048
Mn–Mn  5.76–5.78     4             -0.633   0.084
Mn–Mn  5.78–5.78     2             -0.520   0.127
Mn–Mn  5.81–5.82     4             -0.657   0.077
Mn–O   3.48–3.49     8             -2.136   0.063
Mn–O   6.69–6.69     4             0.076    0.081
Mn–O   6.71–6.72     12            -0.038   0.043
Mn–O   6.78–6.79     8             -0.014   0.047
O–O    4.04–4.05     2             -0.137   0.143

Our DFT code, HSE06, polymorph S4, the lowest order, run in supercell 101/010/002
Crystal: 72 atoms, lattice volume = 1068.095 Å³
Magnetization: 0.0000 μB (308.0000 up, 308.0000 down)
Absolute magnetization: 47.8367 μB (∫|ρ↑−ρ↓|, with the PAW one-centre terms)
E sigma→0 (E₀):  -122754.353591 eV

Our DFT code, HSE06, polymorph S4, a rival (uuudud in 100/010/001), run in supercell 101/010/002
Crystal: 72 atoms, lattice volume = 1068.095 Å³
Magnetization: 8.0000 μB (312.0000 up, 304.0000 down)
Absolute magnetization: 47.9433 μB (∫|ρ↑−ρ↓|, with the PAW one-centre terms)
E sigma→0 (E₀):  -122754.327887 eV


Classical Monte Carlo on the fitted couplings, without anisotropy, polymorph S4. The order parameter m is the root of the spins' share in their strongest wavevector, and the other columns are the largest cell's. χ is from the net moment's mean square with nothing subtracted, so in a cell with a net moment it grows with the cell
T (K)  m, 384 spins  m, 1296 spins  m, 3072 spins  C (k_B a spin)  χ (μB/T a spin)  net moment / saturation  wavevector
3.47   0.890         0.882          0.879          0.95            0.0607           0.005                    0.5 0 0.5
4.61   0.850         0.841          0.837          1.05            0.0658           0.006                    0.5 0 0.5
5.7    0.807         0.798          0.793          1.09            0.0683           0.007                    0.5 0 0.5
7.57   0.732         0.712          0.706          1.17            0.0708           0.008                    0.5 0 0.5
10     0.591         0.549          0.538          1.43            0.0727           0.009                    0.5 0 0.5
12.4   0.333         0.203          0.147          1.18            0.0808           0.011                    0.5 0 0.5
16.5   0.237         0.143          0.098          0.69            0.0641           0.011                    0.5 0 0.375
20.4   0.229         0.134          0.091          0.49            0.0595           0.012                    0.375 0 0.375
27     0.225         0.130          0.087          0.24            0.0489           0.012                    0.375 0 0.5

Peaks in that Monte Carlo, polymorph S4
spins  peak of m's variance (K)  maximum of smoothed C (K)  its height (k_B a spin)
384    11.72                     10.8                       1.77
1296   11.58                     11.6                       1.60
3072   11.52                     10.8                       1.76
peak of m's variance for 8 sets of couplings drawn from the fit's errors, each cooled through half as many temperatures, 384 spins (K): 12.2, 12.54, 12.3, 11.4, 11.22, 11.28, 12.07, 10.04
their standard deviation (K): 0.82
m at the lowest temperature (0.844 K), from the smallest cell to the largest: 0.974, 0.972, 0.972
the largest cell's strongest wavevector at the 40 temperatures below the peak: 0.5 0 0.5 at 40
its highest m there: 0.972

The lowest order after its own relaxation in r²SCAN+U+D4, polymorph S4. A supercell has its own k-mesh, so this energy doesn't compare with the primitive cell's
state         atoms  volume (Å³ an atom)  space group  E (eV)         gap (eV)  moments (μB)
lowest order  72     14.789               P222         -122977.32398  3.0       O +0.56,+0.56,+0.56,+0.56,-0.56,-0.56,-0.56,-0.56 Mn -4.28,-4.28,-4.28,-4.28,+4.28,+4.28,+4.28,+4.28


Our DFT code, the lowest of the runs with spin–orbit coupling, polymorph S4. Fully relativistic potentials give this energy a zero of its own.
Magnetization: |M| = 0.0000 μB,  M = (-0.0000, +0.0000, -0.0000) μB
E sigma→0 (E₀):  -122880.595494 eV
--- Hubbard shell moments (per corrected site; Tr N in electrons; μ in μ_B) ---
  shell 0 (Mn): Tr N=5.1389  μ_S=(+0.0000, -0.0000, -4.7973)  μ_L=(-0.0000, +0.0000, -0.0001)  μ=(-0.0000, -0.0000, -4.7974)
  shell 1 (Mn): Tr N=5.1389  μ_S=(+0.0000, +0.0000, -4.7973)  μ_L=(-0.0000, -0.0000, -0.0001)  μ=(-0.0000, +0.0000, -4.7974)
  shell 2 (Mn): Tr N=5.1389  μ_S=(-0.0000, +0.0000, -4.7973)  μ_L=(+0.0000, -0.0000, -0.0001)  μ=(+0.0000, +0.0000, -4.7974)
  shell 3 (Mn): Tr N=5.1389  μ_S=(-0.0000, -0.0000, -4.7973)  μ_L=(+0.0000, +0.0000, -0.0001)  μ=(+0.0000, -0.0000, -4.7974)
  shell 4 (Mn): Tr N=5.1389  μ_S=(-0.0000, +0.0000, +4.7973)  μ_L=(+0.0000, -0.0000, +0.0001)  μ=(+0.0000, +0.0000, +4.7974)
  (the other shells' lines are left out)



Our DFT code, high-frequency dielectric tensor by linear response in HSE06, polymorph S4, and the hybrid's share of exact exchange
  2.100   -0.000    0.001
 -0.000    2.107    0.002
  0.001    0.002    2.070
3 / trace = 3 / 6.278 = 0.478

On the structure relaxed in r2SCAN+EpsX+D4, polymorph S4 (72 atoms, P222, 14.441 Å³ an atom). The gaps are between the points of a coarse k-mesh, and so are upper limits
method and order                E (eV)         gap (eV)  net moment (μB)  moments (μB)
r2SCAN+EpsX+D4, lowest order    -122927.45913  8.921     0.0              O +0.56,+0.56,+0.56,+0.56,-0.56,-0.56,-0.56,-0.56 Mn -4.33,-4.33,-4.33,-4.33,+4.33,+4.33,+4.33,+4.33
r2SCAN+EpsX+D4, parallel spins  -122927.3884   8.519     48.0             O +0.56,+0.56,+0.56,+0.56,+0.56,+0.56,+0.56,+0.56 Mn +4.33,+4.33,+4.33,+4.33,+4.33,+4.33,+4.33,+4.33
HSE06+D4, lowest order          -122761.31242  4.396     0.0              O +0.53,+0.53,+0.53,+0.53,-0.53,-0.53,-0.53,-0.53 Mn -4.26,-4.26,-4.26,-4.26,+4.26,+4.26,+4.26,+4.26

The lowest order's own cell after that relaxation, and its moments over 0.3 μB, polymorph S4
a =  -0.0000  -8.0308   0.0000  (Å; length 8.031)
b =  -8.0265   0.0000  -8.0658  (Å; length 11.379)
c =   8.0262   0.0001  -8.0654  (Å; length 11.379)
element  fractional position   moment (μB)
O        0.4997 0.9638 0.5365  +0.56
O        0.0720 0.0001 0.5003  +0.56
O        0.4997 0.0363 0.4640  +0.56
O        0.9272 0.0001 0.5003  +0.56
Mn       0.7483 0.7538 0.5011  -4.33
Mn       0.7483 0.2463 0.4994  -4.33
Mn       0.2510 0.0009 0.2540  -4.33
Mn       0.2510 0.9992 0.7465  -4.33
O        0.4997 0.4638 0.0365  -0.56
O        0.0720 0.5001 0.0003  -0.56
O        0.4997 0.5363 0.9640  -0.56
O        0.9272 0.5001 0.0003  -0.56
Mn       0.7483 0.2538 0.0011  +4.33
Mn       0.7483 0.7463 0.9994  +4.33
Mn       0.2511 0.5009 0.7540  +4.33
Mn       0.2510 0.4992 0.2465  +4.33

Starting structure, polymorph S5, as r²SCAN+rVV10 relaxed it
atoms  volume (Å³ an atom)
36     14.670

Our DFT code, linear response in r²SCAN+U, polymorph S5, in a first state, with U in = Mn 4.0 eV, cell repeated 1×1×1
Crystal: 36 atoms, lattice volume = 528.108 Å³
Mn (atom 28 and its equivalents): n₀ = 5.1336, χ₀ = -0.0284 eV⁻¹, χ = -0.0265 eV⁻¹, U = 2.565 eV

Mean energy of the shell's filled levels (eV), polymorph S5, and the U at which r²SCAN+U meets HSE06: U in + (HSE06 − at U in) / (at U in + 1 − at U in)
element  measured from                      HSE06  at U in  at U in + 1  U (eV)
Mn       the mean of the filled F p levels  2.898  1.267    0.738        0.92

Our DFT code, linear response in r²SCAN+U, polymorph S5, in the lowest state of an earlier search, with U in = Mn 0.92 eV, cell repeated 1×1×1
Crystal: 36 atoms, lattice volume = 528.108 Å³
Mn (atom 28 and its equivalents): n₀ = 5.1604, χ₀ = -0.0417 eV⁻¹, χ = -0.0366 eV⁻¹, U = 3.395 eV
Mn (atom 30 and its equivalents): n₀ = 5.1604, χ₀ = -0.0417 eV⁻¹, χ = -0.0366 eV⁻¹, U = 3.395 eV

Our DFT code, linear response in r²SCAN+U, polymorph S5, in the lowest state of an earlier search, with U in = Mn 3.4 eV, cell repeated 1×1×1
Crystal: 36 atoms, lattice volume = 528.108 Å³
Mn (atom 28 and its equivalents): n₀ = 5.1385, χ₀ = -0.0305 eV⁻¹, χ = -0.0281 eV⁻¹, U = 2.710 eV
Mn (atom 30 and its equivalents): n₀ = 5.1385, χ₀ = -0.0305 eV⁻¹, χ = -0.0281 eV⁻¹, U = 2.710 eV

Our DFT code, linear response in r²SCAN+U, polymorph S5, in the lowest state of the search below, with U in = Mn 2.71 eV, cell repeated 1×1×1
Crystal: 36 atoms, lattice volume = 528.108 Å³
Mn (atom 28 and its equivalents): n₀ = 5.1444, χ₀ = -0.0331 eV⁻¹, χ = -0.0302 eV⁻¹, U = 2.886 eV
Mn (atom 30 and its equivalents): n₀ = 5.1444, χ₀ = -0.0331 eV⁻¹, χ = -0.0302 eV⁻¹, U = 2.886 eV

U by element, polymorph S5. The U used comes from the state before the last search, as the mean over that element's sites, and the last column is how far it moves when recalculated in that search's lowest state
element  U used (eV)  from             change (eV)
Mn       2.71         linear response  0.18
